# Excerpts of the DFT runs: Cs3K4Hg9Au2Cl27

Calculated with VASP (r²SCAN+rVV10).

The nominal charges in Cs3K4Hg9Au2Cl27 are Cs +1, K +1, Hg +2, Au +1 and Cl -1.

VASP, the last line of OSZICAR for every state that had DFT:
polymorph F1, state F1-1, 45 atoms: 1 F= -.86015939E+03 E0= -.86015939E+03  d E =-.901000E-61
    E0 / atoms = -860.15939 / 45 = -19.11465 eV
polymorph F1, state F1-2, 45 atoms: 1 F= -.86015337E+03 E0= -.86015337E+03  d E =-.358486E-65
    E0 / atoms = -860.15337 / 45 = -19.11452 eV
polymorph S17, state S17, 45 atoms: 1 F= -.86009089E+03 E0= -.86009089E+03  d E =-.575020-104
    E0 / atoms = -860.09089 / 45 = -19.11313 eV
polymorph F1, state F1-4, 45 atoms: 1 F= -.86008117E+03 E0= -.86008117E+03  d E =-.481102E-66
    E0 / atoms = -860.08117 / 45 = -19.11291 eV
polymorph S2, state S2, 45 atoms: 1 F= -.86005988E+03 E0= -.86005988E+03  d E =-.579732E-25
    E0 / atoms = -860.05988 / 45 = -19.11244 eV
polymorph S5, state S5, 45 atoms: 1 F= -.86005377E+03 E0= -.86005377E+03  d E =-.215668E-44
    E0 / atoms = -860.05377 / 45 = -19.11231 eV
polymorph S7, state S7, 45 atoms: 1 F= -.86003772E+03 E0= -.86003772E+03  d E =-.251876E-33
    E0 / atoms = -860.03772 / 45 = -19.11195 eV
polymorph S2, state S4, 45 atoms: 1 F= -.86002799E+03 E0= -.86002799E+03  d E =-.108540E-25
    E0 / atoms = -860.02799 / 45 = -19.11173 eV
polymorph S10, state S10, 45 atoms: 1 F= -.86000494E+03 E0= -.86000494E+03  d E =-.893496E-32
    E0 / atoms = -860.00494 / 45 = -19.11122 eV
polymorph S5, state S14, 45 atoms: 1 F= -.85999823E+03 E0= -.85999823E+03  d E =-.826816E-47
    E0 / atoms = -859.99823 / 45 = -19.11107 eV
polymorph S21, state S21, 45 atoms: 1 F= -.85999112E+03 E0= -.85999112E+03  d E =-.453781E-34
    E0 / atoms = -859.99112 / 45 = -19.11091 eV
polymorph S7, state S20, 45 atoms: 1 F= -.85997647E+03 E0= -.85997647E+03  d E =-.171441E-25
    E0 / atoms = -859.97647 / 45 = -19.11059 eV
polymorph S12, state S12, 45 atoms: 1 F= -.85996378E+03 E0= -.85996378E+03  d E =-.122774E-22
    E0 / atoms = -859.96378 / 45 = -19.11031 eV
polymorph S52, state S52, 45 atoms: 1 F= -.85993717E+03 E0= -.85993717E+03  d E =-.922438E-33
    E0 / atoms = -859.93717 / 45 = -19.10971 eV
polymorph S13, state S13, 45 atoms: 1 F= -.85992456E+03 E0= -.85992456E+03  d E =-.714256E-16
    E0 / atoms = -859.92456 / 45 = -19.10943 eV
polymorph F1, state F1-12, 45 atoms: 1 F= -.85990573E+03 E0= -.85990573E+03  d E =-.672583E-49
    E0 / atoms = -859.90573 / 45 = -19.10902 eV
polymorph S12, state S28, 45 atoms: 1 F= -.85989515E+03 E0= -.85989515E+03  d E =-.973914E-18
    E0 / atoms = -859.89515 / 45 = -19.10878 eV
polymorph S87, state S87, 45 atoms: 1 F= -.85987051E+03 E0= -.85987051E+03  d E =-.149090E-28
    E0 / atoms = -859.87051 / 45 = -19.10823 eV
polymorph S2, state S29, 45 atoms: 1 F= -.85986385E+03 E0= -.85986385E+03  d E =-.132099E-18
    E0 / atoms = -859.86385 / 45 = -19.10809 eV
polymorph S105, state S105, 45 atoms: 1 F= -.85985136E+03 E0= -.85985136E+03  d E =-.780270E-35
    E0 / atoms = -859.85136 / 45 = -19.10781 eV
polymorph S13, state S35, 45 atoms: 1 F= -.85985107E+03 E0= -.85985107E+03  d E =-.717547E-28
    E0 / atoms = -859.85107 / 45 = -19.10780 eV
polymorph S69, state S53, 45 atoms: 1 F= -.85983802E+03 E0= -.85983802E+03  d E =-.139709E-21
    E0 / atoms = -859.83802 / 45 = -19.10751 eV
polymorph S7, state S82, 45 atoms: 1 F= -.85983655E+03 E0= -.85983655E+03  d E =-.618814E-36
    E0 / atoms = -859.83655 / 45 = -19.10748 eV
polymorph S69, state S69, 45 atoms: 1 F= -.85981767E+03 E0= -.85981767E+03  d E =-.305923E-49
    E0 / atoms = -859.81767 / 45 = -19.10706 eV
polymorph S21, state S127, 45 atoms: 1 F= -.85979099E+03 E0= -.85979099E+03  d E =-.671897E-33
    E0 / atoms = -859.79099 / 45 = -19.10647 eV
polymorph S5, state S124, 45 atoms: 1 F= -.85975341E+03 E0= -.85975341E+03  d E =-.554558E-38
    E0 / atoms = -859.75341 / 45 = -19.10563 eV
polymorph S172, state S172, 45 atoms: 1 F= -.85972242E+03 E0= -.85972242E+03  d E =-.693041E-25
    E0 / atoms = -859.72242 / 45 = -19.10494 eV
polymorph S12, state S130, 45 atoms: 1 F= -.85971048E+03 E0= -.85971048E+03  d E =-.834791E-26
    E0 / atoms = -859.71048 / 45 = -19.10468 eV
polymorph S328, state S328, 45 atoms: 1 F= -.85939075E+03 E0= -.85939075E+03  d E =-.208637E-79
    E0 / atoms = -859.39075 / 45 = -19.09757 eV
polymorph F1, state F1-SQS, 45 atoms: 1 F= -.85892409E+03 E0= -.85892409E+03  d E =-.120361E-17
    E0 / atoms = -858.92409 / 45 = -19.08720 eV
The same for the competing phases that are in no reaction up to 1200 K:
ClK (a lone molecule), 2 atoms: 1 F= -.16180038E+02 E0= -.16180038E+02  d E =-.710129E-28
    E0 / atoms = -16.18004 / 2 = -8.09002 eV
ClCs (a lone molecule), 2 atoms: 1 F= -.34589243E+02 E0= -.34589243E+02  d E =-.136915E-23
    E0 / atoms = -34.58924 / 2 = -17.29462 eV

VASP's OSZICAR for state F1-1:
       N       E                     dE             d eps       ncg     rms          rms(c)
DAV:   1    -0.860167987827E+03   -0.86017E+03   -0.91887E+00  8775   0.126E+01    0.789E+00
DAV:   2    -0.860154394015E+03    0.13594E-01   -0.48314E-01 11730   0.337E+00    0.487E+00
DAV:   3    -0.860160456621E+03   -0.60626E-02   -0.12019E-01 11940   0.161E+00    0.967E-01
DAV:   4    -0.860159180770E+03    0.12759E-02   -0.19190E-02 11850   0.851E-01    0.723E-01
DAV:   5    -0.860159380412E+03   -0.19964E-03   -0.40878E-03 12735   0.205E-01    0.252E-01
DAV:   6    -0.860159380200E+03    0.21174E-06   -0.42071E-04 11505   0.163E-01    0.132E-01
DAV:   7    -0.860159405242E+03   -0.25042E-04   -0.19298E-04 10485   0.641E-02    0.487E-02
DAV:   8    -0.860159389759E+03    0.15483E-04   -0.19036E-05  6270   0.309E-02    0.176E-02
DAV:   9    -0.860159388388E+03    0.13709E-05   -0.23477E-05  6195   0.164E-02
   1 F= -.86015939E+03 E0= -.86015939E+03  d E =-.889238E-21

VASP's OUTCAR for state F1-1, positions and forces, with the atoms in the order Cl Cl Cl Cl Cl Cl Cl Cl Cl Cl Cl Cl Cl Cl Cl Cl Cl Cl Cl Cl Cl Cl Cl Cl Cl Cl Cl K K K K Cs Cs Cs Au Au Hg Hg Hg Hg Hg Hg Hg Hg Hg:
 POSITION                                       TOTAL-FORCE (eV/Angst)
 -----------------------------------------------------------------------------------
      7.26926      5.31335      7.49562        -0.002180     -0.003702     -0.001481
      3.15335      0.42015      0.88240         0.001137      0.004748     -0.001498
      1.30098      2.64215      4.62491        -0.007420     -0.010702      0.003336
      5.90006      2.19047      5.71141         0.012468      0.002626      0.016350
      8.53990      8.58138      1.88092         0.001588     -0.012873      0.000830
      5.96892     -1.36678     11.62179        -0.007877     -0.003624      0.000114
      3.64556     -0.49469      4.40383        -0.005630      0.000457     -0.004951
      5.78386      2.52244     13.20889         0.000874     -0.016211     -0.013566
      1.52608      6.52470      6.54896        -0.004431     -0.001126     -0.001799
      2.67464      0.33436     10.59380         0.001901     -0.018044     -0.008337
      7.57152      4.69372      3.71215         0.002439      0.007537      0.008529
      6.11009      1.62832      9.41726         0.004517      0.002089     -0.001016
      3.65169      4.23393      8.50231         0.005662     -0.005173      0.007384
      4.40544      7.59864      8.07016         0.004184     -0.001734     -0.000425
      0.57943      3.10469      0.22566         0.008241      0.006846      0.004144
     -0.02204     -0.77034      8.98360        -0.005459     -0.003181     -0.008860
      4.58190      3.26264      2.68982        -0.009612      0.008049      0.000102
     -1.68835      4.80529     11.11924        -0.013172      0.000089     -0.013201
      1.91243      5.85467      2.74144         0.001987      0.000026      0.001848
      2.75924      4.39663     12.08861         0.011950      0.008585     -0.001672
      2.29192      0.97997     14.23380        -0.002023     -0.007575     -0.001134
     -0.42725      3.62249     14.21704         0.007386     -0.004415     -0.000919
      0.79406     -2.03496     12.36147         0.001248      0.004684      0.007523
      7.79940     -0.96312      5.42392         0.005973      0.005606     -0.000790
      4.70570     -1.82352     15.04139        -0.009005      0.006568     -0.003390
      0.40248      2.78039      8.55598        -0.009213     -0.000611     -0.010422
      5.46136      7.00096      1.56164        -0.005896      0.002190     -0.010055
      6.12750      0.51659      2.92808        -0.001569      0.002660      0.000980
      6.95409      4.40447      0.75685         0.002118      0.004493      0.000353
     -1.98843      6.31846     14.03364         0.000110     -0.000120      0.000112
      0.95728      5.70310      9.59030         0.000721      0.001825     -0.002206
     -0.45870      1.25793     11.80376         0.000224      0.001691     -0.001259
      4.57634      5.60511      5.18924        -0.000851     -0.001842      0.001790
      3.03779      1.07564      7.31745         0.001591     -0.003240     -0.000203
      4.18040      6.17094     11.80323        -0.004952     -0.008381      0.007197
     -0.05132      0.85132      5.06096         0.000821      0.004980     -0.002955
      4.27417      1.43453     11.83225        -0.007797      0.041723      0.021231
      1.36170      8.62313      3.06872         0.013072      0.013041      0.008359
      3.46060      6.86676      0.37110        -0.010570      0.002978      0.013396
      2.55119      3.30863      1.48906         0.003153     -0.009293     -0.007382
      6.96665     -1.21503      8.50006        -0.006720      0.004559      0.014438
     -0.02730      5.62341      5.08733         0.005910     -0.013259     -0.005636
      7.69275      2.52218      7.20831        -0.001590     -0.002208     -0.005781
      2.67446     -1.77966     13.77796         0.005224     -0.009747     -0.004548
      5.64534      4.47850      9.73005         0.011465     -0.000989     -0.004529
 -----------------------------------------------------------------------------------
    total drift:                               -0.003072     -0.004081     -0.007782
